# Thermal conductivity of the lattice: NaZn6Cu6Ag5I24, polymorph S1238

The nominal charges in NaZn6Cu6Ag5I24 are Na +1, Zn +2, Cu +1, Ag +1 and I -1.

Thermal conductivity of the lattice of polymorph S1238, from three-phonon and isotope scattering in the learned potential (phono3py, relaxation times, with the terms between branches)
| T (K) | Mean over directions (W/(m K)) | Share from coherence between branches |
| --- | --- | --- |
| 100 | 0.553 | 15% |
| 200 | 0.341 | 34% |
| 300 | 0.279 | 47% |
| 600 | 0.226 | 67% |
| 900 | 0.213 | 77% |

At 300 K, in W/(m K)
| Mean | Error bar | Along a | Along b | Along c | Mean with 30 nm grains |
| --- | --- | --- | --- | --- | --- |
| 0.28 | ±0.11 | 0.230 | 0.328 | 0.318 | 0.222 |

Sources of the error bar of S1238, added in quadrature
| Source | Arithmetic | Change (W/(m K)) |
| --- | --- | --- |
| Mesh, carried on to an endless one | (0.279 − 0.250)/(∛(100/48) − 1) | 0.105 |
| Range of the constants | 0.234 − 0.250 | −0.016 |

Diffusivity κ/C and effusivity √(κC) of S1238, from the mean conductivity and the harmonic heat capacity
| T (K) | κ (W/(m K)) | C (MJ/(m³ K)) | Diffusivity (mm²/s) | Effusivity (W √s/(m² K)) |
| --- | --- | --- | --- | --- |
| 100 | 0.553 | 1.06 | 0.523 | 760 |
| 300 | 0.279 | 1.23 | 0.226 | 590 |
| 600 | 0.226 | 1.25 | 0.180 | 530 |

The modes of S1238 at 300 K, with medians weighted by the heat carried as particles
| Median frequency (THz) | Speed (km/s) | Lifetime (ps) | Mean free path (nm) |
| --- | --- | --- | --- |
| 0.4 | 1.08 | 18 | 22 |

Anharmonicity of S1238
| T (K) | Width ÷ frequency, capped at 100%, mean by heat capacity | Heat capacity in overdamped modes | Anharmonic share of the rms force |
| --- | --- | --- | --- |
| 100 | 2.1% | 0.0% | 26% |
| 300 | 6.4% | 0.0% | 39% |
| 600 | 12.8% | 0.0% | 60% |

Limits and warnings
The bar is the mean's alone, and covers the mesh and the range of the third-order constants, but those constants weren't tested against DFT for S1238. It doesn't cover the harmonic supercell's size, four-phonon scattering, the shift of frequencies with temperature or defects, which may matter more.
In S1238 a coarser mesh changes the value at 300 K by −10%, so it isn't converged to better than that.
In S1238 60% of the rms force at 600 K isn't harmonic, so its values at that temperature and above are rough.
For Na in S1238 41% of the rms force isn't harmonic at 100 K, so that element's motion is rough from there.
No separate long-range electric term is added to the phonons, so the splitting of longitudinal from transverse optical modes is missing at Γ and rough near it.
The values are for a perfect crystal, and assume that the phase survives at each temperature.

Wall time and hardware
The test of anharmonicity, the third-order constants and phono3py's three runs, in the learned potential, for S1238 (42 atoms in the cell): 1,162 s on one H100 and 20 CPU cores, both shared with up to five other calculations.


The mesh misses the longest sound waves, which its part of the bar doesn't cover. In other structures that left the conductivity
  too low as a rule, most of all when cold. The Lorentzian lines also overstate the terms between branches, by up to 4% of the
  mean at 300 K in a rough test with damped oscillators, and by more when hot.

Further known sources of error: the mesh of k-points or wave vectors.